# Inelastic neutron scattering: Sr3V5F26, polymorph S42

The nominal charges in Sr3V5F26 are Sr +2, V +4 and F -1.

Inelastic neutron scattering of polymorph S42: peaks of a powder's coherent one-phonon spectrum at 20 K, from the learned potential's phonons, averaged over Q from 2 to 10 1/Å
A peak is a bin, 1.29 meV wide, that stands over three combined standard errors above the dip between it and any higher one. The search starts after the first bin that lies wholly above 0.1 THz, and at most the ten highest are listed.
| Energy (meV) | THz | S (fm² per meV and atom) | Standard error of S over ten batches of directions |
| --- | --- | --- | --- |
| 5.8 | 1.40 | 0.2199 | ±0.0025 |
| 14.8 | 3.58 | 0.1145 | ±0.0018 |
| 20.0 | 4.83 | 0.0920 | ±0.0009 |
| 23.8 | 5.76 | 0.0683 | ±0.0015 |
| 29.0 | 7.01 | 0.0501 | ±0.0008 |
| 34.1 | 8.26 | 0.0644 | ±0.0007 |
| 38.0 | 9.19 | 0.0567 | ±0.0005 |
| 47.0 | 11.37 | 0.0230 | ±0.0002 |
| 57.3 | 13.86 | 0.0140 | ±0.0003 |
| 63.8 | 15.42 | 0.0140 | ±0.0003 |

Limits and warnings
The bars cover the sampling alone. Incoherent scattering, absorption, scattering by several phonons and the modes' widths are left out, as is which Q and E an instrument can reach.
For these phonons DFT's structure of S42 was relaxed afresh in the learned potential, which changed it by 3.5% in volume and up to 0.86 Å in an atom's place. The phonons are those of the result, which can differ from the search's structure too.
In S42 50% of the rms force at 600 K isn't harmonic, so its values at that temperature and above are rough.
For F in S42 40% of the rms force isn't harmonic at 300 K, so that element's motion is rough from there.
No separate long-range electric term is added to the phonons, so the splitting of longitudinal from transverse optical modes is missing at Γ and rough near it.
The potential has no spins, and magnetic scattering is left out.

Wall time and hardware
The phonons, the pair distributions and the neutron spectra together, in the learned potential, for S42 (34 atoms in the cell): 54 s on one H100 and 20 CPU cores, both shared with up to five other calculations.


Relaxed in the learned potential, S42 has the same structure as S33 and S4, with no atom over 0.01 Å from its counterpart. So
  these values are that one structure's, and can't tell those polymorphs apart.